# A pull to the peak of the stress for F1-1: Ba12Zr2Ti2Si3Ge3Pb2O36

Its self-consistent runs, the preliminary ones and those for corrections included. Energies and band edges depend on the cutoff and k-points, and different programs and functionals share no zero. A gap that is reported also takes in k-points off these meshes
| Program | Functional | Cutoff (eV) | Cell | Å³/atom | k-points | Energy (eV) | Band edges on its mesh (eV) | Pressure (GPa) | Largest force (eV/Å) |
| --- | --- | --- | --- | --- | --- | --- | --- | --- | --- |
| Our DFT code | r2scan+rvv10 | 500 | Ba12Pb2Zr2Ti2Ge3Si3O36 | 14.357 | 10 | −144137.15559 | 8.4543 11.1755 | 0.004 | 0.0087 |
| Our DFT code | r2scan+rvv10 | 500 | Ba12Pb2Zr2Ti2Ge3Si3O36 | 14.357 | 36 | −144137.15579 | 8.4524 11.1755 | 0.004 | 0.0087 |
| Our DFT code | r2scan+rvv10 | 500 | Ba12Pb2Zr2Ti2Ge3Si3O36 | 14.419 | 14 | −144137.11686 | 8.3743 11.0826 | −0.294 | 0.0015 |
| Our DFT code | r2scan+rvv10 | 500 | Ba12Pb2Zr2Ti2Ge3Si3O36 | 14.564 | 14 | −144137.07356 | 8.2444 10.8702 | −1.323 | 0.0018 |
| Our DFT code | r2scan+rvv10 | 500 | Ba12Pb2Zr2Ti2Ge3Si3O36 | 14.564 | 14 | −144137.08592 | 8.2480 10.8781 | −1.146 | 0.0021 |
| Our DFT code | r2scan+rvv10 | 500 | Ba12Pb2Zr2Ti2Ge3Si3O36 | 14.419 | 14 | −144137.08895 | 8.3591 11.0620 | −0.251 | 0.0009 |
| Our DFT code | r2scan+rvv10 | 500 | Ba12Pb2Zr2Ti2Ge3Si3O36 | 14.419 | 14 | −144137.09573 | 8.3817 11.0851 | −0.265 | 0.0005 |
| Our DFT code | r2scan+rvv10 | 500 | Ba12Pb2Zr2Ti2Ge3Si3O36 | 14.419 | 14 | −144137.09003 | 8.3752 11.0841 | −0.246 | 0.0004 |
| Our DFT code | r2scan+rvv10 | 500 | Ba12Pb2Zr2Ti2Ge3Si3O36 | 14.447 | 14 | −144137.11813 | 8.3488 11.0418 | −0.472 | 0.0006 |
| Our DFT code | r2scan+rvv10 | 500 | Ba12Pb2Zr2Ti2Ge3Si3O36 | 14.712 | 14 | −144136.58884 | 8.0925 10.6412 | −1.622 | 0.0010 |
| Our DFT code | r2scan+rvv10 | 500 | Ba12Pb2Zr2Ti2Ge3Si3O36 | 14.724 | 14 | −144136.58978 | 8.0781 10.6261 | −1.693 | 0.0006 |
| Our DFT code | r2scan+rvv10 | 500 | Ba12Pb2Zr2Ti2Ge3Si3O36 | 15.082 | 14 | −144135.10472 | 7.8141 10.0818 | −2.661 | 0.0076 |
| Our DFT code | r2scan+rvv10 | 500 | Ba12Pb2Zr2Ti2Ge3Si3O36 | 15.128 | 14 | −144135.11434 | 7.7585 10.0277 | −2.863 | 0.0049 |
| Our DFT code | r2scan+rvv10 | 500 | Ba12Pb2Zr2Ti2Ge3Si3O36 | 15.137 | 14 | −144135.11625 | 7.7446 10.0172 | −2.884 | 0.0034 |
| Our DFT code | r2scan+rvv10 | 500 | Ba12Pb2Zr2Ti2Ge3Si3O36 | 15.538 | 14 | −144133.20674 | 7.4040 9.4534 | −2.255 | 0.0073 |
| Our DFT code | r2scan+rvv10 | 500 | Ba12Pb2Zr2Ti2Ge3Si3O36 | 15.663 | 14 | −144133.36518 | 7.1871 9.1909 | −3.091 | 0.0045 |
| Our DFT code | r2scan+rvv10 | 500 | Ba12Pb2Zr2Ti2Ge3Si3O36 | 15.777 | 14 | −144133.52430 | 7.0471 9.0229 | −3.260 | 0.0025 |
| Our DFT code | r2scan+rvv10 | 500 | Ba12Pb2Zr2Ti2Ge3Si3O36 | 15.672 | 14 | −144133.59941 | 7.1062 9.2175 | −3.025 | 0.0067 |
| Our DFT code | r2scan+rvv10 | 500 | Ba12Pb2Zr2Ti2Ge3Si3O36 | 15.509 | 14 | −144133.62146 | 7.2171 9.4828 | −1.893 | 0.0047 |
| Our DFT code | r2scan+rvv10 | 500 | Ba12Pb2Zr2Ti2Ge3Si3O36 | 15.617 | 14 | −144133.64594 | 7.1304 9.3394 | −2.621 | 0.0122 |
| Our DFT code | r2scan+rvv10 | 500 | Ba12Pb2Zr2Ti2Ge3Si3O36 | 15.623 | 14 | −144133.65014 | 7.1255 9.3370 | −2.593 | 0.0039 |
| Our DFT code | r2scan+rvv10 | 500 | Ba12Pb2Zr2Ti2Ge3Si3O36 | 14.932 | 14 | −144135.94277 | 7.9108 10.3181 | −2.401 | 0.0105 |
| Our DFT code | r2scan+rvv10 | 500 | Ba12Pb2Zr2Ti2Ge3Si3O36 | 14.923 | 14 | −144135.94328 | 7.9204 10.3297 | −2.356 | 0.0030 |
| Our DFT code | r2scan+rvv10 | 500 | Ba12Pb2Zr2Ti2Ge3Si3O36 | 15.390 | 14 | −144134.36148 | 7.3838 9.6617 | −2.732 | 0.0047 |
| Our DFT code | r2scan+rvv10 | 500 | Ba12Pb2Zr2Ti2Ge3Si3O36 | 15.396 | 14 | −144134.42206 | 7.3365 9.6372 | −2.431 | 0.0095 |
| Our DFT code | r2scan+rvv10 | 500 | Ba12Pb2Zr2Ti2Ge3Si3O36 | 15.030 | 14 | −144135.54871 | 7.8326 10.1721 | −2.652 | 0.0052 |
| Our DFT code | r2scan+rvv10 | 500 | Ba12Pb2Zr2Ti2Ge3Si3O36 | 15.272 | 14 | −144134.74042 | 7.5099 9.8385 | −2.655 | 0.0068 |
| Our DFT code | r2scan+rvv10 | 500 | Ba12Pb2Zr2Ti2Ge3Si3O36 | 15.278 | 14 | −144134.78233 | 7.4669 9.8179 | −2.391 | 0.0059 |
| Our DFT code | r2scan+rvv10 | 500 | Ba12Pb2Zr2Ti2Ge3Si3O36 | 15.288 | 14 | −144134.79026 | 7.4441 9.8029 | −2.303 | 0.0048 |
